# Local structure and the atoms' vibrations: Nb5Ag3Cl28, polymorph S4

The nominal charges in Nb5Ag3Cl28 are Nb +5, Ag +1 and Cl -1.

Local structure and the atoms' vibrations of polymorph S4: near contacts, from the learned potential's harmonic phonons
| Pair | Contacts in the primitive cell | Mean length (Å) | Static variance (Å²) | Thermal σ² at 20 K (Å²) | At 300 K | Range of lengths (Å) | Range of σ² at 300 K |
| --- | --- | --- | --- | --- | --- | --- | --- |
| Nb–Cl | 30 | 2.366 | 0.0133 | 0.0021 | 0.0040 | 2.241 to 2.612 | 0.0021 to 0.0090 |
| Ag–Cl | 18 | 2.772 | 0.0424 | 0.0059 | 0.0350 | 2.533 to 3.209 | 0.0095 to 0.0704 |

The atoms' vibrations in S4, where β is the reduced partition function ratio for a nominal isotope one unit heavier than the element's mean mass
| Element | Kinetic energy at 300 K (meV) | Mean force constant (N/m) | 1000 ln β per mass unit at 300 K | At 600 K |
| --- | --- | --- | --- | --- |
| Cl | 42.12 | 98 | 3.55 | 0.91 |
| Nb | 43.05 | 331 | 1.76 | 0.46 |
| Ag | 39.28 | 44 | 0.18 | 0.05 |

Limits and warnings
The motion is harmonic, so the peaks are symmetric. These values have no error bar of their own.
With the force constants interpolated between the supercell's own wave vectors, S4 has imaginary modes down to 0.21i THz, which are left out of any sum that meets them. At q = (1/8, 1/16, −1/16) in the conventional cell's reciprocal axes, interpolation gives 0.21i THz, and a supercell that holds that wave vector gives 0.23 THz. So that mode is an artefact of the interpolation.
In S4 57% of the rms force at 600 K isn't harmonic, so its values at that temperature and above are rough.
For Ag in S4 67% of the rms force isn't harmonic at 300 K, so that element's motion is rough from there.
No separate long-range electric term is added to the phonons, so the splitting of longitudinal from transverse optical modes is missing at Γ and rough near it.

Wall time and hardware
The phonons, the pair distributions and the neutron spectra together, in the learned potential, for S4 (36 atoms in the cell): 35 s on one H100 and 20 CPU cores, both shared with up to five other calculations.
